# Carrier masses: Na2Li3In2Cu3Ag2Sn4S2O12, polymorph S3

The nominal charges in Na2Li3In2Cu3Ag2Sn4S2O12 are Na +1, Li +1, In +1, Cu +1, Ag +1, Sn +4, S -2 and O -2.

Band edges (VASP, r²SCAN without spin–orbit coupling; interpolated by BoltzTraP2)
| State | Share that it stands for at 300 K | k-points | Valence top (eV) | Conduction bottom (eV) | Gap (eV) | Fit's miss at held-out points (meV) |
| --- | --- | --- | --- | --- | --- | --- |
| S3 | 1.00 | 138 | 4.744 | 5.417 | 0.673 | 1.1 |

Effective masses at 300 K and a net doping of 10¹⁷ per cm³, in mₑ (BoltzTraP2; the conductivity mass is the harmonic mean of three perpendicular axes; k and [u v w], a lattice direction within 8°, refer to the cell that was run, which may be oblique and unlike the conventional one, and directions in round brackets are Cartesian in its frame; ± is the largest change with a tenth of the k-points left out)
| State | Carriers | Edge's character in the run that relaxed the cell | Edge at k | Valleys there, with spin | Band's width (eV) | Conductivity mass | Lightest | Heaviest | Density-of-states mass |
| --- | --- | --- | --- | --- | --- | --- | --- | --- | --- |
| S3 | holes | Cu d 41%, In p 12%, O p 11% | (0, 0, 0) | 2 | 0.18 | 3.38 ± 0.09 | 1.7 along [0 −1 2] | 11 along (0.98, 0.21, 0.01) | 2.8 |
| S3 | electrons | O p 19%, In s 16%, O s 16%, Sn s 12%, Cu d 11% | (0.5, 0, 0) | 2 | 0.79 | 0.826 ± 0.005 | 0.64 along (0.25, −0.47, 0.84) | 1.5 along (0.93, 0.37, −0.07) | 0.87 |

The undoped crystal, with the gap for atoms at rest widened by 0.78 eV, as the dielectric-dependent hybrid of r²SCAN widens it
| State | T (K) | Gap (eV) | N_c (per cm³) | N_v (per cm³) | Carriers of each kind (per cm³) |
| --- | --- | --- | --- | --- | --- |
| S3 | 300 | 1.45 | 2.0×10¹⁹ | 1.2×10²⁰ | 3.3×10⁷ |
| S3 | 600 | 1.45 | 5.9×10¹⁹ | 4.5×10²⁰ | 1.3×10¹⁴ |
| S3 | 900 | 1.45 | 1.1×10²⁰ | 7.6×10²⁰ | 2.6×10¹⁶ |

The doped crystal at 300 K with one time between collisions (none for a conductivity mass over 3, and no Hall factor across an axis with such a mass)
| State | Carriers | Hall factor at 10¹⁷, for a field along the lightest, middle and heaviest axes |
| --- | --- | --- |
| S3 | electrons | 0.99, 0.98, 1.00 |

No mobility from the Boltzmann equation
For holes: The holes' conductivity mass is over 3 electron masses, so they would go only about an atomic spacing between collisions, and band transport doesn't describe them.
For electrons: It would need the static permittivity and the elastic constants of this cell from DFT.

Wall time and hardware
VASP, r²SCAN, the density and the bands at 138 k-points, with their fit; 60 atoms; 13942 s on 16 CPUs (AMD EPYC)
BoltzTraP2, four fits of the bands with their transport sums; 60 atoms; 7 s on 4 CPUs (AMD EPYC)
BoltzTraP2, one fit with the sums for the Hall factor; 60 atoms; 3 s on 16 CPUs (AMD EPYC)
